# Searches of neighbouring compositions: Sn2B2OF8

DFT here is VASP in r²SCAN+rVV10. “The potential” is a learned interatomic potential.

Sn2B3OF11, as DFT relaxed it:
P1; a 4.981, b 5.167, c 8.773, α 75.4, β 77.6, γ 85.3
Sn 0.755 0.008 0.449
Sn 0.207 0.332 0.993
B 0.631 0.603 0.166
B 0.172 0.456 0.580
B 0.896 0.868 0.905
O 0.851 0.614 0.026
F 0.169 0.873 0.824
F 0.446 0.419 0.592
F 0.096 0.256 0.515
F 0.720 0.699 0.285
F 0.001 0.451 0.728
F 0.052 0.155 0.243
F 0.398 0.747 0.124
F 0.554 0.334 0.237
F 0.856 0.080 0.992
F 0.139 0.710 0.473
F 0.717 0.921 0.801
Sn has 3 or 5 O/F at 2.09–2.50 Å; B has 4 O/F at 1.37–1.46 Å.

The relaxation of Sn2B3OF11 on the coarser k-mesh, printed by the script:
step   energy/eV  volume/Å³  force/(eV/Å)  pressure/GPa  cycles
   1  -155.17708    218.963        0.3141         0.759      11
   2  -155.18753    214.611        0.3067         1.139      12
   3   -155.2026    212.459        0.0791        -0.045      12
   4  -155.20273    213.432        0.0791          -0.3      13
   5  -155.20607    213.217        0.0524         0.081      12
   6  -155.20547      213.8        0.0455        -0.161      12
   7  -155.20681    213.262        0.0054        -0.017      12

VASP's OSZICAR for Sn2B3OF11, on the final 5×5×3 k-mesh:
       N       E                     dE             d eps       ncg     rms          rms(c)
DAV:   1    -0.155203620150E+03   -0.15520E+03   -0.36647E+00 11664   0.228E+01    0.151E+00
DAV:   2    -0.155193878868E+03    0.97413E-02   -0.38409E-01 11720   0.639E+00    0.929E-01
DAV:   3    -0.155204050206E+03   -0.10171E-01   -0.10522E-01 11104   0.331E+00    0.448E-01
DAV:   4    -0.155204852649E+03   -0.80244E-03   -0.18730E-02 12272   0.168E+00    0.228E-01
DAV:   5    -0.155206641608E+03   -0.17890E-02   -0.54700E-03 10696   0.838E-01    0.683E-02
DAV:   6    -0.155206732299E+03   -0.90691E-04   -0.96844E-04 12256   0.299E-01    0.379E-02
DAV:   7    -0.155206840597E+03   -0.10830E-03   -0.28103E-04 11120   0.170E-01    0.250E-02
DAV:   8    -0.155206864359E+03   -0.23762E-04   -0.94942E-05  7856   0.117E-01    0.116E-02
DAV:   9    -0.155206871995E+03   -0.76367E-05   -0.50752E-05  8920   0.909E-02    0.537E-03
DAV:  10    -0.155206872987E+03   -0.99179E-06   -0.99706E-06  6128   0.495E-02
   1 F= -.15520687E+03 E0= -.15520687E+03  d E =-.129435E-13

Sn3B3OF13, as DFT relaxed it:
P1; a 4.671, b 7.312, c 8.854, α 111.5, β 94.9, γ 104.7
Sn 0.849 0.293 0.943
Sn 0.649 0.105 0.401
Sn 0.390 0.559 0.689
B 0.054 0.931 0.991
B 0.045 0.936 0.700
B 0.529 0.534 0.286
O 0.982 0.010 0.866
F 0.659 0.344 0.637
F 0.887 0.016 0.608
F 0.301 0.418 0.139
F 0.362 0.952 0.019
F 0.756 0.673 0.258
F 0.107 0.280 0.471
F 0.939 0.720 0.623
F 0.972 0.044 0.136
F 0.891 0.718 0.935
F 0.353 0.001 0.699
F 0.648 0.388 0.320
F 0.212 0.390 0.836
F 0.397 0.631 0.413
Sn has 3 or 4 O/F at 2.10–2.43 Å; B has 4 O/F at 1.38–1.47 Å.

The relaxation of Sn3B3OF13 on the coarser k-mesh, printed by the script:
step   energy/eV  volume/Å³  force/(eV/Å)  pressure/GPa  cycles
   1  -192.44146    274.732        0.3211         0.702      11
   2  -192.45493    269.268        0.3325         1.136      10
   3  -192.48047    265.759        0.0629         0.158      14
   4  -192.47673    266.419        0.1217        -0.278      13
   5    -192.483    266.722        0.0162        -0.073      13

VASP's OSZICAR for Sn3B3OF13, on the final 5×4×3 k-mesh:
       N       E                     dE             d eps       ncg     rms          rms(c)
DAV:   1    -0.192463331957E+03   -0.19246E+03   -0.42557E+00 11588   0.248E+01    0.160E+00
DAV:   2    -0.192462373861E+03    0.95810E-03   -0.42635E-01 12028   0.729E+00    0.956E-01
DAV:   3    -0.192478792281E+03   -0.16418E-01   -0.11804E-01 12012   0.309E+00    0.508E-01
DAV:   4    -0.192481199542E+03   -0.24073E-02   -0.16104E-02 12276   0.186E+00    0.274E-01
DAV:   5    -0.192483140071E+03   -0.19405E-02   -0.72006E-03 10284   0.674E-01    0.784E-02
DAV:   6    -0.192483188981E+03   -0.48910E-04   -0.13284E-03 12276   0.367E-01    0.398E-02
DAV:   7    -0.192483270745E+03   -0.81764E-04   -0.31642E-04  9764   0.135E-01    0.176E-02
DAV:   8    -0.192483280699E+03   -0.99546E-05   -0.17307E-04  9820   0.947E-02    0.975E-03
DAV:   9    -0.192483279917E+03    0.78267E-06   -0.87667E-06  6164   0.475E-02
   1 F= -.19248328E+03 E0= -.19248328E+03  d E =-.782476E-32

Sn3B2OF10, as DFT relaxed it:
P1; a 4.721, b 6.843, c 7.877, α 74.3, β 86.6, γ 71.3
Sn 0.967 0.982 0.898
Sn 0.968 0.834 0.396
Sn 0.645 0.499 0.183
B 0.270 0.229 0.588
B 0.203 0.403 0.840
O 0.187 0.234 0.767
F 0.078 0.409 0.464
F 0.234 0.042 0.560
F 0.564 0.227 0.556
F 0.420 0.319 0.978
F 0.270 0.568 0.713
F 0.424 0.721 0.350
F 0.994 0.065 0.141
F 0.941 0.692 0.174
F 0.921 0.494 0.910
F 0.414 0.780 0.982
Sn has 3 or 4 O/F at 2.09–2.54 Å; B has 4 O/F at 1.39–1.45 Å.

The relaxation of Sn3B2OF10 on the coarser k-mesh, printed by the script:
step   energy/eV  volume/Å³  force/(eV/Å)  pressure/GPa  cycles
   1  -164.34318    238.318        0.3485         0.728      12
   2  -164.35327    233.579        0.3609         1.158      11
   3    -164.375    232.306        0.0512         0.078      11
   4   -164.3738    232.012        0.0465        -0.101      12
   5  -164.37639    231.936        0.0115        -0.055      14

VASP's OSZICAR for Sn3B2OF10, on the final 5×4×3 k-mesh:
       N       E                     dE             d eps       ncg     rms          rms(c)
DAV:   1    -0.164356954968E+03   -0.16436E+03   -0.34310E+00  9548   0.257E+01    0.149E+00
DAV:   2    -0.164358113072E+03   -0.11581E-02   -0.37970E-01  9700   0.756E+00    0.864E-01
DAV:   3    -0.164373422041E+03   -0.15309E-01   -0.10737E-01 10156   0.364E+00    0.502E-01
DAV:   4    -0.164375695977E+03   -0.22739E-02   -0.16641E-02 10292   0.239E+00    0.286E-01
DAV:   5    -0.164376756647E+03   -0.10607E-02   -0.75814E-03  9180   0.916E-01    0.786E-02
DAV:   6    -0.164376821204E+03   -0.64557E-04   -0.14623E-03 10292   0.455E-01    0.449E-02
DAV:   7    -0.164376823448E+03   -0.22449E-05   -0.21530E-04  9180   0.128E-01    0.268E-02
DAV:   8    -0.164376731966E+03    0.91482E-04   -0.23504E-04  8348   0.131E-01    0.962E-03
DAV:   9    -0.164376721978E+03    0.99880E-05   -0.14682E-05  5236   0.553E-02    0.651E-03
DAV:  10    -0.164376727082E+03   -0.51037E-05   -0.24928E-06  4052   0.413E-02    0.187E-03
DAV:  11    -0.164376729373E+03   -0.22915E-05   -0.16749E-06  3860   0.366E-02
   1 F= -.16437673E+03 E0= -.16437673E+03  d E =-.428295E-25

Sn3B3O2F11, as DFT relaxed it:
P1; a 4.419, b 7.086, c 8.847, α 105.8, β 91.2, γ 107.7
Sn 0.020 0.812 0.512
Sn 0.691 0.159 0.340
Sn 0.722 0.288 0.798
B 0.141 0.825 0.967
B 0.563 0.693 0.837
B 0.404 0.523 0.194
O 0.438 0.813 0.958
O 0.875 0.679 0.877
F 0.204 0.055 0.395
F 0.572 0.764 0.701
F 0.362 0.476 0.785
F 0.643 0.717 0.230
F 0.107 0.546 0.172
F 0.765 0.364 0.575
F 0.109 0.991 0.073
F 0.672 0.974 0.510
F 0.218 0.069 0.717
F 0.459 0.386 0.059
F 0.413 0.443 0.325
Sn has 3 or 4 O/F at 2.13–2.53 Å; B has 3 or 4 O/F at 1.34–1.46 Å.

The relaxation of Sn3B3O2F11 on the coarser k-mesh, printed by the script:
step   energy/eV  volume/Å³  force/(eV/Å)  pressure/GPa  cycles
   1  -188.57464    261.326        0.3404         0.646      10
   2  -188.58598    256.132        0.3485         1.136      11
   3  -188.61201    253.634         0.114        -0.031      16
   4  -188.61092    253.417        0.0757         -0.16      13
   5  -188.61584    253.211        0.0334        -0.055      15
   6  -188.61179    251.979        0.2038        -0.033      15
   7  -188.61688    252.586        0.0233         0.077      13
   8  -188.61747    252.964        0.0423         -0.09      11
   9  -188.61723    252.403        0.0716        -0.092      12
  10  -188.61754    252.442        0.0136          0.03      12

VASP's OSZICAR for Sn3B3O2F11, on the final 6×4×3 k-mesh:
       N       E                     dE             d eps       ncg     rms          rms(c)
DAV:   1    -0.188601198185E+03   -0.18860E+03   -0.40476E+00 13600   0.265E+01    0.159E+00
DAV:   2    -0.188598584882E+03    0.26133E-02   -0.43732E-01 13648   0.748E+00    0.922E-01
DAV:   3    -0.188613820324E+03   -0.15235E-01   -0.11947E-01 14072   0.342E+00    0.509E-01
DAV:   4    -0.188615836806E+03   -0.20165E-02   -0.16254E-02 14152   0.224E+00    0.274E-01
DAV:   5    -0.188617299414E+03   -0.14626E-02   -0.73752E-03 12832   0.742E-01    0.731E-02
DAV:   6    -0.188617343083E+03   -0.43669E-04   -0.12195E-03 14144   0.361E-01    0.386E-02
DAV:   7    -0.188617350443E+03   -0.73601E-05   -0.26547E-04 12144   0.146E-01    0.171E-02
DAV:   8    -0.188617301838E+03    0.48605E-04   -0.17746E-04 11400   0.104E-01    0.932E-03
DAV:   9    -0.188617301685E+03    0.15288E-06   -0.92229E-06  6760   0.499E-02
   1 F= -.18861730E+03 E0= -.18861730E+03  d E =-.117413E-30

The lowest states of the two searches for Sn3B4O2F14, in the potential:
group  atoms  Å³/atom  meV/atom
P1        23    13.51       0.0
P1        23    13.53       0.1
P1        46    13.44       0.1
P1        23    13.82       0.4
P1        23    13.29       1.1
P1        23    13.80       2.5
P1        23    14.08       2.7
P1        23    13.73       3.0
P1        23    13.83       3.6
P1        23    14.54       3.9
P1        23    13.85       4.2
P1        46    15.15       4.3

The lowest of them:
P1; a 4.841, b 7.573, c 9.128, α 98.9, β 104.9, γ 100.5
Sn 0.074 0.060 0.960
Sn 0.382 0.637 0.873
Sn 0.556 0.543 0.462
B 0.664 0.256 0.747
B 0.869 0.206 0.330
B 0.128 0.684 0.200
B 0.830 0.063 0.560
O 0.769 0.168 0.458
O 0.800 0.107 0.706
F 0.416 0.657 0.645
F 0.827 0.428 0.736
F 0.837 0.667 0.186
F 0.660 0.905 0.945
F 0.650 0.247 0.220
F 0.229 0.816 0.121
F 0.907 0.904 0.526
F 0.380 0.233 0.653
F 0.001 0.081 0.267
F 0.296 0.741 0.360
F 0.078 0.803 0.819
F 0.669 0.266 0.901
F 0.100 0.383 0.394
F 0.192 0.520 0.144
Sn has 3 O/F at 2.09–2.47 Å; B has 3 or 4 O/F at 1.33–1.50 Å.

The lowest states of the two searches for Sn3B2OF10, in the potential:
group  atoms  Å³/atom  meV/atom
P1        16    14.89       0.0
P-1       32    15.30       1.3
P1        64    14.74       5.2
P1        32    15.19       5.7
P1        16    14.24       6.7
P1        16    14.25       6.7
P1        32    14.20       6.7
P1        16    14.14       7.7
P1        16    14.15       7.7
P1        16    14.03       8.5
P1        16    14.95      12.5
P1        16    15.40      12.5

The lowest of them:
P1; a 4.805, b 6.921, c 7.883, α 74.4, β 86.9, γ 70.8
Sn 0.976 0.990 0.895
Sn 0.972 0.838 0.391
Sn 0.649 0.508 0.182
B 0.267 0.228 0.588
B 0.206 0.401 0.840
O 0.188 0.233 0.768
F 0.080 0.405 0.466
F 0.229 0.044 0.563
F 0.557 0.220 0.557
F 0.426 0.318 0.974
F 0.262 0.564 0.711
F 0.417 0.720 0.348
F 0.997 0.064 0.141
F 0.929 0.698 0.177
F 0.934 0.488 0.914
F 0.411 0.781 0.983
Sn has 3 or 4 O/F at 2.07–2.46 Å; B has 4 O/F at 1.39–1.45 Å.

The lowest states of the two searches for Sn3B3OF13, in the potential:
group  atoms  Å³/atom  meV/atom
P1        20    13.74       0.0
P1        40    13.48       0.4
P1        20    14.09       0.8
P1        20    13.97       2.4
P1        20    14.46       3.6
P1        20    14.01       4.8
P-1       40    14.08       5.9
P1        20    14.45       7.1
P-1       40    13.79       7.2
P1        40    14.42       7.6
P-1       40    14.52       7.7
P1        40    13.85       8.9

The lowest of them:
P1; a 4.772, b 7.315, c 8.888, α 111.1, β 95.4, γ 104.3
Sn 0.870 0.295 0.946
Sn 0.661 0.108 0.405
Sn 0.392 0.556 0.686
B 0.051 0.930 0.992
B 0.047 0.936 0.702
B 0.531 0.532 0.283
O 0.989 0.013 0.867
F 0.648 0.341 0.632
F 0.886 0.014 0.610
F 0.311 0.418 0.136
F 0.348 0.946 0.022
F 0.752 0.669 0.256
F 0.102 0.285 0.477
F 0.944 0.722 0.629
F 0.971 0.047 0.134
F 0.884 0.723 0.936
F 0.344 0.001 0.699
F 0.644 0.386 0.318
F 0.205 0.392 0.832
F 0.401 0.627 0.408
Sn has 3 or 4 O/F at 2.08–2.43 Å; B has 4 O/F at 1.37–1.48 Å.

The lowest states of the two searches for Sn3B3O2F11, in the potential:
group  atoms  Å³/atom  meV/atom
P1        19    13.75       0.0
P1        19    13.64       1.2
P1        19    15.12       1.9
P1        38    13.62       2.3
P1        19    13.80       2.8
P1        19    14.03       3.4
P1        19    13.87       3.6
P1        19    13.84       4.4
P1        19    13.84       5.2
P1        19    13.99       5.4
P1        19    13.85       6.9
P1        19    13.70       8.9

The lowest of them:
P1; a 4.437, b 7.214, c 8.986, α 73.2, β 89.6, γ 72.3
Sn 0.803 0.179 0.514
Sn 0.462 0.846 0.339
Sn 0.585 0.700 0.791
B 0.690 0.172 0.969
B 0.139 0.299 0.840
B 0.107 0.489 0.196
O 0.380 0.188 0.963
O 0.814 0.312 0.876
F 0.828 0.960 0.388
F 0.205 0.222 0.712
F 0.121 0.512 0.782
F 0.072 0.296 0.237
F 0.424 0.473 0.187
F 0.608 0.639 0.569
F 0.885 0.008 0.074
F 0.295 0.020 0.512
F 0.858 0.916 0.709
F 0.935 0.610 0.054
F 0.990 0.580 0.314
Sn has 3 or 4 O/F at 2.12–2.55 Å; B has 3 or 4 O/F at 1.34–1.46 Å.

The lowest states of the two searches for Sn4B3O2F13, in the potential:
group  atoms  Å³/atom  meV/atom
P1        44    14.53       0.0
P1        44    14.62       1.1
P1        44    14.51       1.5
P1        44    14.48       2.1
P1        44    14.64       2.1
P1        44    14.70       2.1
P1        22    14.20       2.7
P1        44    14.21       3.9
P1        22    14.93       4.1
P1        44    14.28       6.4
P1        44    15.26       8.4
P1        44    15.49       9.0

The lowest of them:
P1; a 7.212, b 8.677, c 10.837, α 93.5, β 109.0, γ 91.1
Sn 0.511 0.979 0.013
Sn 0.064 0.432 0.677
Sn 0.315 0.280 0.271
Sn 0.493 0.577 0.553
Sn 0.495 0.489 0.023
Sn 0.116 0.903 0.634
Sn 0.156 0.772 0.199
Sn 0.551 0.064 0.552
B 0.937 0.034 0.966
B 0.766 0.764 0.926
B 0.869 0.170 0.310
B 0.941 0.519 0.999
B 0.745 0.271 0.916
B 0.774 0.668 0.355
O 0.771 0.927 0.961
O 0.922 0.685 0.011
O 0.756 0.434 0.965
O 0.899 0.188 0.991
F 0.337 0.529 0.352
F 0.754 0.523 0.397
F 0.496 0.294 0.477
F 0.580 0.712 0.952
F 0.732 0.726 0.796
F 0.068 0.488 0.126
F 0.232 0.474 0.557
F 0.991 0.004 0.855
F 0.742 0.657 0.219
F 0.712 0.241 0.227
F 0.340 0.798 0.564
F 0.076 0.669 0.697
F 0.848 0.161 0.432
F 0.363 0.042 0.353
F 0.889 0.026 0.256
F 0.639 0.765 0.383
F 0.555 0.212 0.929
F 0.712 0.259 0.781
F 0.107 0.992 0.075
F 0.358 0.927 0.815
F 0.041 0.477 0.911
F 0.046 0.264 0.328
F 0.336 0.729 0.089
F 0.304 0.107 0.599
F 0.347 0.462 0.817
F 0.964 0.729 0.417
Sn has 3 or 4 O/F at 2.04–2.48 Å; B has 4 O/F at 1.36–1.52 Å.

The lowest states of the two searches for Sn2B3OF11, in the potential:
group  atoms  Å³/atom  meV/atom
P1        17    12.88       0.0
P1        17    13.12       0.1
P1        17    13.12       0.1
P1        17    12.80       0.8
P1        17    12.81       0.8
P1        17    12.82       0.9
P1        17    12.84       0.9
P1        17    12.87       0.9
P1        34    13.38       1.3
P1        17    13.02       3.0
P1        17    13.06       3.2
P1        17    13.00       4.9

The lowest of them:
P1; a 5.048, b 5.187, c 8.817, α 75.7, β 78.3, γ 85.4
Sn 0.762 0.011 0.445
Sn 0.195 0.332 0.996
B 0.633 0.605 0.165
B 0.173 0.457 0.579
B 0.894 0.866 0.907
O 0.851 0.614 0.028
F 0.162 0.868 0.830
F 0.443 0.423 0.588
F 0.095 0.262 0.513
F 0.720 0.702 0.283
F 0.012 0.446 0.727
F 0.050 0.153 0.243
F 0.406 0.747 0.122
F 0.560 0.338 0.235
F 0.853 0.078 0.990
F 0.131 0.711 0.478
F 0.720 0.912 0.802
Sn has 3 or 4 O/F at 2.07–2.45 Å; B has 4 O/F at 1.37–1.47 Å.
